# A search under pressure: Mg3Ga2B4O12

DFT here is VASP in r²SCAN+rVV10.

S3 at 15 GPa, as DFT relaxed it:
P-1; a 4.585, b 7.945, c 9.390, α 89.9, β 90.0, γ 90.0
Mg 2i 0.500 0.665 0.474
Mg 2i 0.502 0.666 0.772
Mg 2i 0.001 0.832 0.530
Ga 2i 0.003 0.832 0.228
Ga 1d 0.500 0.000 0.000
Ga 1c 0.000 0.500 0.000
B 2i 0.507 0.666 0.120
B 2i 0.007 0.833 0.881
B 2i 0.500 0.000 0.364
B 2i 0.001 0.500 0.364
O 2i 0.866 0.684 0.882
O 2i 0.379 0.155 0.377
O 2i 0.154 0.019 0.124
O 2i 0.200 0.018 0.629
O 2i 0.302 0.842 0.883
O 2i 0.326 0.858 0.371
O 2i 0.645 0.820 0.125
O 2i 0.875 0.659 0.369
O 2i 0.660 0.522 0.118
O 2i 0.704 0.516 0.625
O 2i 0.792 0.337 0.875
O 2i 0.826 0.361 0.375
Mg has 6 O at 1.94–2.12 Å; Ga has 6 O at 1.90–2.02 Å; B has 3 O at 1.34–1.39 Å.

VASP's OSZICAR for S3 at 15 GPa, and the stress from its OUTCAR, to which the script adds a correction for the finite basis (the Pulay stress):
       N       E                     dE             d eps       ncg     rms          rms(c)
DAV:   1    -0.375321295509E+03   -0.37532E+03   -0.72641E+00  9424   0.174E+01    0.263E+00
DAV:   2    -0.375307250887E+03    0.14045E-01   -0.64383E-01 12352   0.583E+00    0.290E+00
DAV:   3    -0.375315036188E+03   -0.77853E-02   -0.85325E-02 12960   0.133E+00    0.315E+00
DAV:   4    -0.375314997406E+03    0.38782E-04   -0.71354E-03 14088   0.459E-01    0.429E+00
DAV:   5    -0.375308424283E+03    0.65731E-02   -0.39029E-02 13752   0.118E+00    0.375E-01
DAV:   6    -0.375308862587E+03   -0.43830E-03   -0.35316E-03 12632   0.424E-01    0.211E-01
DAV:   7    -0.375308894031E+03   -0.31444E-04   -0.55549E-04 14808   0.115E-01    0.131E-01
DAV:   8    -0.375309045565E+03   -0.15153E-03   -0.13584E-04 11456   0.865E-02    0.108E-01
DAV:   9    -0.375309247359E+03   -0.20179E-03   -0.18827E-05  7408   0.400E-02    0.501E-02
DAV:  10    -0.375309344668E+03   -0.97309E-04   -0.11105E-05  7080   0.173E-02    0.288E-02
DAV:  11    -0.375309424392E+03   -0.79723E-04   -0.39903E-06  6912   0.141E-02    0.687E-03
DAV:  12    -0.375309444875E+03   -0.20483E-04   -0.14493E-06  6912   0.994E-03    0.668E-03
DAV:  13    -0.375309448398E+03   -0.35233E-05   -0.13381E-06  6696   0.633E-03
   1 F= -.37530945E+03 E0= -.37530945E+03  d E =-.672449E-11
  in kB     146.30800   146.06632   145.47229    -0.05769     0.00432     0.03324
  external pressure =      145.95 kB  Pullay stress =        0.00 kB

S6 at 15 GPa, as DFT relaxed it:
P-1; a 4.585, b 7.945, c 9.385, α 89.9, β 89.9, γ 90.0
Mg 2i 0.251 0.416 0.971
Mg 2i 0.749 0.917 0.271
Mg 2i 0.750 0.917 0.973
Ga 2i 0.750 0.584 0.727
Ga 2i 0.746 0.245 0.501
B 2i 0.252 0.417 0.620
B 2i 0.252 0.083 0.381
B 2i 0.248 0.751 0.863
B 2i 0.752 0.249 0.865
O 2i 0.112 0.933 0.380
O 2i 0.125 0.905 0.874
O 2i 0.908 0.769 0.623
O 2i 0.452 0.269 0.129
O 2i 0.546 0.092 0.379
O 2i 0.075 0.608 0.870
O 2i 0.392 0.569 0.623
O 2i 0.628 0.410 0.871
O 2i 0.406 0.273 0.619
O 2i 0.952 0.765 0.126
O 2i 0.048 0.586 0.379
O 2i 0.577 0.112 0.876
Mg has 6 O at 1.94–2.12 Å; Ga has 6 O at 1.91–2.02 Å; B has 3 O at 1.34–1.40 Å.

VASP's OSZICAR for S6 at 15 GPa, and the stress from its OUTCAR, to which the script adds a correction for the finite basis (the Pulay stress):
       N       E                     dE             d eps       ncg     rms          rms(c)
DAV:   1    -0.375250645127E+03   -0.37525E+03   -0.71558E+00  9432   0.171E+01    0.248E+00
DAV:   2    -0.375239071415E+03    0.11574E-01   -0.62457E-01 12352   0.554E+00    0.306E+00
DAV:   3    -0.375246918749E+03   -0.78473E-02   -0.73471E-02 13008   0.119E+00    0.336E+00
DAV:   4    -0.375244220511E+03    0.26982E-02   -0.10617E-02 14088   0.728E-01    0.499E+00
DAV:   5    -0.375234425981E+03    0.97945E-02   -0.68603E-02 13896   0.194E+00    0.283E+00
DAV:   6    -0.375237017039E+03   -0.25911E-02   -0.78288E-03 12384   0.740E-01    0.116E+00
DAV:   7    -0.375237488995E+03   -0.47196E-03   -0.10016E-03 13992   0.127E-01    0.901E-01
DAV:   8    -0.375238508386E+03   -0.10194E-02   -0.20233E-04 11984   0.110E-01    0.565E-01
DAV:   9    -0.375239691751E+03   -0.11834E-02   -0.45417E-04 13736   0.158E-01    0.211E-01
DAV:  10    -0.375239797811E+03   -0.10606E-03   -0.56156E-05  8640   0.426E-02    0.169E-01
DAV:  11    -0.375239971942E+03   -0.17413E-03   -0.83750E-06  6864   0.278E-02    0.104E-01
DAV:  12    -0.375240140538E+03   -0.16860E-03   -0.10148E-05  6888   0.134E-02    0.416E-02
DAV:  13    -0.375240273347E+03   -0.13281E-03   -0.38696E-06  6552   0.130E-02    0.124E-02
DAV:  14    -0.375240294973E+03   -0.21626E-04   -0.15168E-06  6556   0.734E-03    0.164E-02
DAV:  15    -0.375240258844E+03    0.36129E-04   -0.72302E-07  6176   0.761E-03    0.262E-03
DAV:  16    -0.375240261812E+03   -0.29675E-05   -0.34772E-07  6360   0.303E-03
   1 F= -.37524026E+03 E0= -.37524026E+03  d E =-.173684E-15
  in kB     146.15241   145.96213   145.39066    -0.01643    -0.01729    -0.11838
  external pressure =      145.84 kB  Pullay stress =        0.00 kB

S7 at 15 GPa, as DFT relaxed it:
P3; a 4.589, b 4.589, c 9.389, α 90.0, β 90.0, γ 120.0
Mg 1b 0.333 0.667 0.491
Mg 1a 0.000 0.000 0.548
Mg 1a 0.000 0.000 0.253
Ga 1b 0.333 0.667 0.797
Ga 1c 0.667 0.333 0.031
B 1b 0.333 0.667 0.140
B 1a 0.000 0.000 0.902
B 1c 0.667 0.333 0.391
B 1c 0.667 0.333 0.663
O 3d 0.303 0.011 0.899
O 3d 0.353 0.054 0.401
O 3d 0.624 0.968 0.141
O 3d 0.633 0.018 0.655
Mg has 6 O at 1.93–2.15 Å; Ga has 6 O at 1.89–2.02 Å; B has 3 O at 1.36–1.38 Å.

VASP's OSZICAR for S7 at 15 GPa, and the stress from its OUTCAR, to which the script adds a correction for the finite basis (the Pulay stress):
       N       E                     dE             d eps       ncg     rms          rms(c)
DAV:   1    -0.187580059719E+03   -0.18758E+03   -0.45031E+00  4936   0.216E+01    0.198E+00
DAV:   2    -0.187570929795E+03    0.91299E-02   -0.54977E-01  5936   0.881E+00    0.216E+00
DAV:   3    -0.187576719669E+03   -0.57899E-02   -0.62392E-02  6176   0.173E+00    0.226E+00
DAV:   4    -0.187577508472E+03   -0.78880E-03   -0.99768E-03  6792   0.643E-01    0.170E+00
DAV:   5    -0.187571924557E+03    0.55839E-02   -0.13422E-02  6736   0.983E-01    0.138E+00
DAV:   6    -0.187573403115E+03   -0.14786E-02   -0.67256E-03  5656   0.561E-01    0.111E-01
DAV:   7    -0.187573472412E+03   -0.69297E-04   -0.37972E-04  6272   0.115E-01    0.908E-02
DAV:   8    -0.187573507724E+03   -0.35312E-04   -0.30847E-05  5480   0.506E-02    0.906E-02
DAV:   9    -0.187573652849E+03   -0.14513E-03   -0.61024E-05  6160   0.799E-02    0.743E-02
DAV:  10    -0.187573666856E+03   -0.14007E-04   -0.38114E-05  5368   0.502E-02    0.528E-02
DAV:  11    -0.187573647554E+03    0.19302E-04   -0.69637E-06  3472   0.282E-02    0.258E-02
DAV:  12    -0.187573643619E+03    0.39349E-05   -0.10330E-05  3856   0.200E-02
   1 F= -.18757364E+03 E0= -.18757364E+03  d E =-.102490E-11
  in kB     145.89667   145.89667   145.83288    -0.00002     0.00000     0.00000
  external pressure =      145.88 kB  Pullay stress =        0.00 kB

Ga2O3 at 15 GPa, as DFT relaxed it:
R-3c; a 4.905, b 4.905, c 13.115, α 90.0, β 90.0, γ 120.0
Ga 12c 0.333 0.667 0.811
O 18e 0.363 0.333 0.583
Ga has 6 O at 1.89–2.03 Å.

VASP's OSZICAR for Ga2O3 at 15 GPa, and the stress from its OUTCAR, to which the script adds a correction for the finite basis (the Pulay stress):
       N       E                     dE             d eps       ncg     rms          rms(c)
DAV:   1    -0.994779650022E+02   -0.99478E+02   -0.28882E+00  9956   0.179E+01    0.342E+00
DAV:   2    -0.994717697500E+02    0.61953E-02   -0.35457E-01 11028   0.820E+00    0.316E+00
DAV:   3    -0.994758685420E+02   -0.40988E-02   -0.44759E-02 10608   0.153E+00    0.239E+00
DAV:   4    -0.994710477982E+02    0.48207E-02   -0.16083E-02 11044   0.743E-01    0.284E-01
DAV:   5    -0.994727158622E+02   -0.16681E-02   -0.41173E-03  9400   0.599E-01    0.465E-01
DAV:   6    -0.994722321462E+02    0.48372E-03   -0.27506E-04 10680   0.110E-01    0.259E-01
DAV:   7    -0.994719757434E+02    0.25640E-03   -0.33996E-04  9328   0.164E-01    0.967E-02
DAV:   8    -0.994717000774E+02    0.27567E-03   -0.43897E-05 10384   0.101E-01    0.373E-02
DAV:   9    -0.994718203971E+02   -0.12032E-03   -0.33896E-06  6320   0.154E-02    0.231E-02
DAV:  10    -0.994717839608E+02    0.36436E-04   -0.91033E-07  6060   0.137E-02    0.264E-03
DAV:  11    -0.994717784800E+02    0.54808E-05   -0.61610E-07  5784   0.644E-03    0.491E-04
DAV:  12    -0.994717796765E+02   -0.11965E-05   -0.17107E-07  5644   0.438E-03
   1 F= -.99471780E+02 E0= -.99471780E+02  d E =-.291729E-18
  in kB     140.21758   140.21758   139.74758     0.00000     0.00000    -0.00000
  external pressure =      140.06 kB  Pullay stress =        0.00 kB

Mg2GaBO5 at 15 GPa, as DFT relaxed it:
Pbam; a 8.999, b 11.954, c 2.879, α 90.0, β 90.0, γ 90.0
Mg 4h 0.999 0.783 0.500
Mg 2d 0.000 0.500 0.500
Mg 2a 0.500 0.500 0.000
Ga 4g 0.237 0.615 0.000
B 4g 0.272 0.860 0.000
O 4g 0.149 0.457 0.000
O 4h 0.105 0.645 0.500
O 4g 0.121 0.858 0.000
O 4h 0.379 0.574 0.500
O 4g 0.349 0.761 0.000
Mg has 6 O at 1.91–2.04 Å; Ga has 6 O at 1.90–2.05 Å; B has 3 O at 1.35–1.37 Å.

VASP's OSZICAR for Mg2GaBO5 at 15 GPa, and the stress from its OUTCAR, to which the script adds a correction for the finite basis (the Pulay stress):
       N       E                     dE             d eps       ncg     rms          rms(c)
DAV:   1    -0.318885004006E+03   -0.31889E+03   -0.64671E+00  7520   0.169E+01    0.252E+00
DAV:   2    -0.318856614516E+03    0.28389E-01   -0.57469E-01 10040   0.505E+00    0.365E+00
DAV:   3    -0.318864694175E+03   -0.80797E-02   -0.49286E-02  9288   0.110E+00    0.393E+00
DAV:   4    -0.318862591378E+03    0.21028E-02   -0.16103E-02 10600   0.907E-01    0.497E+00
DAV:   5    -0.318868416573E+03   -0.58252E-02   -0.22819E-02  9312   0.124E+00    0.843E+00
DAV:   6    -0.318654055547E+03    0.21436E+00   -0.98011E-01 10216   0.412E+00    0.174E+01
DAV:   7    -0.318589369911E+03    0.64686E-01   -0.71065E-02  8824   0.123E+00    0.181E+01
DAV:   8    -0.318672445238E+03   -0.83075E-01   -0.19689E-02 10192   0.595E-01    0.169E+01
DAV:   9    -0.318751840530E+03   -0.79395E-01   -0.42547E-02  9904   0.592E-01    0.156E+01
DAV:  10    -0.318732963273E+03    0.18877E-01   -0.42415E-03  9224   0.288E-01    0.158E+01
DAV:  11    -0.318887487900E+03   -0.15452E+00   -0.30142E-01 10200   0.198E+00    0.119E+01
DAV:  12    -0.318847772517E+03    0.39715E-01   -0.17198E-01  9208   0.361E+00    0.194E+00
DAV:  13    -0.318858638251E+03   -0.10866E-01   -0.52677E-02  9200   0.157E+00    0.678E+00
DAV:  14    -0.318853499936E+03    0.51383E-02   -0.36994E-03  7376   0.418E-01    0.582E+00
DAV:  15    -0.318847816090E+03    0.56838E-02   -0.59082E-04  9560   0.191E-01    0.393E+00
DAV:  16    -0.318848338446E+03   -0.52236E-03   -0.65506E-04  9256   0.234E-01    0.268E+00
DAV:  17    -0.318853092466E+03   -0.47540E-02   -0.66326E-04  9464   0.186E-01    0.153E+00
DAV:  18    -0.318853917162E+03   -0.82470E-03   -0.99570E-04  9312   0.234E-01    0.699E-01
DAV:  19    -0.318853148233E+03    0.76893E-03   -0.20377E-04  8448   0.858E-02    0.491E-01
DAV:  20    -0.318853391732E+03   -0.24350E-03   -0.28745E-05  6120   0.445E-02    0.355E-01
DAV:  21    -0.318854034026E+03   -0.64229E-03   -0.29275E-04  9600   0.137E-01    0.821E-02
DAV:  22    -0.318853600283E+03    0.43374E-03   -0.21481E-05  5352   0.388E-02    0.469E-02
DAV:  23    -0.318853562776E+03    0.37507E-04   -0.13484E-05  4672   0.283E-02    0.576E-02
DAV:  24    -0.318853747877E+03   -0.18510E-03   -0.88659E-06  4456   0.196E-02    0.127E-01
DAV:  25    -0.318853667389E+03    0.80488E-04   -0.42389E-06  4280   0.140E-02    0.132E-01
DAV:  26    -0.318853524628E+03    0.14276E-03   -0.23807E-06  4136   0.126E-02    0.847E-02
DAV:  27    -0.318853440106E+03    0.84522E-04   -0.27800E-06  3840   0.137E-02    0.324E-02
DAV:  28    -0.318853449590E+03   -0.94840E-05   -0.11160E-06  3728   0.739E-03
   1 F= -.31885345E+03 E0= -.31885345E+03  d E =-.349359E-21
  in kB     145.85286   146.65524   145.51852    -0.00000     0.00000     0.00000
  external pressure =      146.01 kB  Pullay stress =        0.00 kB

MgB2O4 at 15 GPa, as DFT relaxed it:
C2/c; a 8.990, b 5.415, c 4.374, α 90.0, β 108.7, γ 90.0
Mg 4e 0.000 0.656 0.750
B 8f 0.315 0.608 0.627
O 8f 0.859 0.353 0.524
O 8f 0.636 0.593 0.530
Mg has 6 O at 1.97–2.11 Å; B has 4 O at 1.42–1.51 Å.

VASP's OSZICAR for MgB2O4 at 15 GPa, and the stress from its OUTCAR, to which the script adds a correction for the finite basis (the Pulay stress):
       N       E                     dE             d eps       ncg     rms          rms(c)
DAV:   1    -0.121902223575E+03   -0.12190E+03   -0.26470E+00  6280   0.188E+01    0.110E+00
DAV:   2    -0.121899070080E+03    0.31535E-02   -0.96986E-02  6948   0.292E+00    0.630E-01
DAV:   3    -0.121899313366E+03   -0.24329E-03   -0.18475E-02  7904   0.110E+00    0.196E-01
DAV:   4    -0.121899212541E+03    0.10082E-03   -0.81029E-04  7992   0.293E-01    0.128E-01
DAV:   5    -0.121899153640E+03    0.58901E-04   -0.74653E-04  7832   0.275E-01    0.197E-02
DAV:   6    -0.121899158399E+03   -0.47584E-05   -0.41485E-05  6972   0.510E-02    0.111E-02
DAV:   7    -0.121899159596E+03   -0.11975E-05   -0.55159E-06  4256   0.271E-02
   1 F= -.12189916E+03 E0= -.12189916E+03  d E =-.380113E-28
  in kB     147.77125   147.11431   147.09994     0.00000     0.00000     0.20370
  external pressure =      147.33 kB  Pullay stress =        0.00 kB
